# A pull to the peak of the stress for V: AcV9Sn2

Its self-consistent runs, the preliminary ones and those for corrections included. Energies and band edges depend on the cutoff and k-points, and different programs and functionals share no zero
| Program | Functional | Cutoff (eV) | Cell | Å³/atom | k-points | Energy (eV) | Pressure (GPa) | Largest force (eV/Å) |
| --- | --- | --- | --- | --- | --- | --- | --- | --- |
| Our DFT code | r2scan+rvv10 | 500 | V1 | 13.157 | 220 | −2916.32628 | 0.006 | 0.0000 |
| Our DFT code | r2scan+rvv10 | 500 | V1 | 13.164 | 511 | −2916.32655 | 0.002 | 0.0000 |
| Our DFT code | r2scan+rvv10 | 500 | V1 | 13.221 | 2736 | −2916.32581 | −0.873 | 0.0000 |
| Our DFT code | r2scan+rvv10 | 500 | V1 | 13.410 | 2736 | −2916.32326 | −3.541 | 0.0000 |
| Our DFT code | r2scan+rvv10 | 500 | V1 | 13.175 | 2736 | −2916.32592 | −0.189 | 0.0000 |
| Our DFT code | r2scan+rvv10 | 500 | V1 | 13.177 | 2736 | −2916.32592 | −0.217 | 0.0000 |
| Our DFT code | r2scan+rvv10 | 500 | V1 | 13.205 | 2736 | −2916.32137 | −0.602 | 0.0000 |
| Our DFT code | r2scan+rvv10 | 500 | V1 | 13.232 | 2736 | −2916.32140 | −1.005 | 0.0000 |
| Our DFT code | r2scan+rvv10 | 500 | V1 | 13.282 | 2736 | −2916.30958 | −1.754 | 0.0000 |
| Our DFT code | r2scan+rvv10 | 500 | V1 | 13.259 | 2736 | −2916.30964 | −1.437 | 0.0000 |
| Our DFT code | r2scan+rvv10 | 500 | V1 | 13.260 | 2736 | −2916.29066 | −1.099 | 0.0000 |
| Our DFT code | r2scan+rvv10 | 500 | V1 | 13.410 | 2736 | −2916.29140 | −3.215 | 0.0000 |
| Our DFT code | r2scan+rvv10 | 500 | V1 | 13.391 | 2736 | −2916.29143 | −2.952 | 0.0000 |
| Our DFT code | r2scan+rvv10 | 500 | V1 | 13.502 | 2736 | −2916.25648 | −3.714 | 0.0000 |
| Our DFT code | r2scan+rvv10 | 500 | V1 | 13.598 | 2736 | −2916.25687 | −4.984 | 0.0000 |
| Our DFT code | r2scan+rvv10 | 500 | V1 | 13.788 | 2736 | −2916.20545 | −6.363 | 0.0000 |
| Our DFT code | r2scan+rvv10 | 500 | V1 | 13.828 | 2736 | −2916.20553 | −6.857 | 0.0000 |
| Our DFT code | r2scan+rvv10 | 500 | V1 | 14.045 | 2736 | −2916.13961 | −8.209 | 0.0000 |
| Our DFT code | r2scan+rvv10 | 500 | V1 | 14.069 | 2736 | −2916.13963 | −8.490 | 0.0000 |
| Our DFT code | r2scan+rvv10 | 500 | V1 | 14.298 | 2736 | −2916.06222 | −9.660 | 0.0000 |
| Our DFT code | r2scan+rvv10 | 500 | V1 | 14.318 | 2736 | −2916.06223 | −9.881 | 0.0000 |
| Our DFT code | r2scan+rvv10 | 500 | V1 | 14.556 | 2736 | −2915.97549 | −10.869 | 0.0000 |
| Our DFT code | r2scan+rvv10 | 500 | V1 | 14.782 | 2736 | −2915.88303 | −11.532 | 0.0000 |
| Our DFT code | r2scan+rvv10 | 500 | V1 | 14.998 | 2736 | −2915.78875 | −12.000 | 0.0000 |
| Our DFT code | r2scan+rvv10 | 500 | V1 | 14.967 | 2736 | −2915.78879 | −11.724 | 0.0000 |
| Our DFT code | r2scan+rvv10 | 500 | V1 | 15.140 | 2736 | −2915.69836 | −11.940 | 0.0000 |
| Our DFT code | r2scan+rvv10 | 500 | V1 | 15.036 | 2736 | −2915.69873 | −11.064 | 0.0000 |
| Our DFT code | r2scan+rvv10 | 500 | V1 | 15.004 | 2736 | −2915.74276 | −11.385 | 0.0000 |
